# More states and competing phases in DFT: Mg2SbP3O12

DFT here is VASP in r²SCAN+rVV10.

S6, as DFT relaxed it:
C2/c; a 13.732, b 7.801, c 8.258, α 90.0, β 118.2, γ 90.0
Mg 8f 0.577 0.746 0.670
Sb 4d 0.750 0.250 0.000
P 4e 0.000 0.899 0.750
P 8f 0.661 0.899 0.086
O 8f 0.914 0.775 0.591
O 8f 0.565 0.495 0.678
O 8f 0.752 0.713 0.744
O 8f 0.909 0.279 0.571
O 8f 0.736 0.004 0.025
O 8f 0.600 0.008 0.154
Mg has 6 O at 1.96–2.22 Å; Sb has 6 O at 1.95–2.02 Å; P has 4 O at 1.48–1.61 Å.

The relaxation of S6 on the coarser k-mesh, printed by the script:
step   energy/eV  volume/Å³  force/(eV/Å)  pressure/GPa  cycles
   1  -346.67635        389        0.3539         2.137       9
   2  -346.73963    389.834        0.0339         0.029      11

VASP's OSZICAR for S6, on the final 4×4×3 k-mesh:
       N       E                     dE             d eps       ncg     rms          rms(c)
DAV:   1    -0.346758466864E+03   -0.34676E+03   -0.57707E+00  8288   0.166E+01    0.309E+00
DAV:   2    -0.346767585655E+03   -0.91188E-02   -0.14092E+00  9544   0.899E+00    0.272E+00
DAV:   3    -0.346743712272E+03    0.23873E-01   -0.29669E-01  9840   0.308E+00    0.144E+00
DAV:   4    -0.346742685784E+03    0.10265E-02   -0.53056E-02  9616   0.185E+00    0.111E+00
DAV:   5    -0.346741456509E+03    0.12293E-02   -0.93672E-03  8416   0.492E-01    0.272E-01
DAV:   6    -0.346741369694E+03    0.86815E-04   -0.16103E-03  9816   0.376E-01    0.115E-01
DAV:   7    -0.346741381484E+03   -0.11790E-04   -0.26927E-04  9376   0.992E-02    0.869E-02
DAV:   8    -0.346741375144E+03    0.63397E-05   -0.85871E-06  4752   0.495E-02
   1 F= -.34674138E+03 E0= -.34674138E+03  d E =-.427180E-21

S5, as DFT relaxed it:
P1; a 8.043, b 8.183, c 8.637, α 116.9, β 93.9, γ 113.1
Mg 0.589 0.096 0.571
Mg 0.982 0.274 0.656
Mg 0.407 0.573 0.752
Mg 0.514 0.303 0.063
Sb 0.016 0.012 0.006
Sb 0.984 0.656 0.325
P 0.216 0.118 0.399
P 0.772 0.191 0.258
P 0.221 0.471 0.063
P 0.787 0.546 0.918
P 0.290 0.905 0.747
P 0.726 0.782 0.590
O 0.208 0.161 0.240
O 0.241 0.049 0.915
O 0.187 0.647 0.212
O 0.486 0.069 0.775
O 0.607 0.550 0.872
O 0.762 0.639 0.414
O 0.805 0.374 0.763
O 0.772 0.163 0.420
O 0.211 0.481 0.892
O 0.199 0.291 0.558
O 0.042 0.260 0.006
O 0.391 0.106 0.443
O 0.531 0.662 0.589
O 0.973 0.750 0.989
O 0.027 0.916 0.338
O 0.785 0.501 0.081
O 0.156 0.846 0.571
O 0.952 0.407 0.325
O 0.266 0.721 0.754
O 0.402 0.488 0.142
O 0.596 0.180 0.175
O 0.771 0.988 0.603
O 0.806 0.016 0.107
O 0.873 0.826 0.750
Mg has 5 O at 1.92–2.27 Å; Sb has 6 O at 1.94–2.03 Å; P has 4 O at 1.48–1.60 Å.

The relaxation of S5 on the coarser k-mesh, printed by the script:
step   energy/eV  volume/Å³  force/(eV/Å)  pressure/GPa  cycles
   1  -346.21707    444.073        0.3833         1.963      10
   2  -346.17662    435.239        0.3966         3.231      10
   3  -346.27778    445.576        0.1082        -0.291      13
   4  -346.25727    443.516        0.1659        -0.172      12
   5  -346.28247    444.476         0.047         0.083      12
   6  -346.28327    444.846        0.0157         0.001      12

VASP's OSZICAR for S5, on the final 4×4×3 k-mesh:
       N       E                     dE             d eps       ncg     rms          rms(c)
DAV:   1    -0.346414815064E+03   -0.34641E+03   -0.69119E+00 14816   0.170E+01    0.389E+00
DAV:   2    -0.346286679284E+03    0.12814E+00   -0.81012E-01 14704   0.664E+00    0.241E+00
DAV:   3    -0.346283689138E+03    0.29901E-02   -0.19888E-01 15176   0.301E+00    0.135E+00
DAV:   4    -0.346284128198E+03   -0.43906E-03   -0.27794E-02 14960   0.130E+00    0.616E-01
DAV:   5    -0.346283931266E+03    0.19693E-03   -0.43147E-03 15176   0.713E-01    0.109E-01
DAV:   6    -0.346283837873E+03    0.93393E-04   -0.60523E-04 14816   0.172E-01    0.112E-01
DAV:   7    -0.346283842729E+03   -0.48553E-05   -0.83774E-05 10880   0.425E-02
   1 F= -.34628384E+03 E0= -.34628384E+03  d E =-.936031E-29

S9, as DFT relaxed it:
P1; a 8.073, b 8.163, c 8.626, α 117.0, β 93.5, γ 115.1
Mg 0.412 0.924 0.439
Mg 0.989 0.628 0.335
Mg 0.588 0.418 0.235
Mg 0.510 0.672 0.824
Sb 0.982 0.994 0.998
Sb 0.025 0.347 0.680
P 0.225 0.466 0.080
P 0.780 0.874 0.593
P 0.288 0.236 0.417
P 0.775 0.517 0.929
P 0.228 0.821 0.747
P 0.726 0.114 0.264
O 0.228 0.510 0.918
O 0.204 0.635 0.235
O 0.030 0.256 0.011
O 0.400 0.458 0.127
O 0.604 0.880 0.543
O 0.975 0.084 0.666
O 0.802 0.703 0.440
O 0.749 0.956 0.082
O 0.189 0.994 0.891
O 0.259 0.395 0.595
O 0.242 0.039 0.417
O 0.486 0.372 0.423
O 0.593 0.489 0.839
O 0.953 0.743 0.997
O 0.814 0.346 0.783
O 0.776 0.495 0.094
O 0.221 0.830 0.575
O 0.774 0.831 0.757
O 0.050 0.598 0.684
O 0.413 0.855 0.838
O 0.526 0.991 0.261
O 0.782 0.321 0.274
O 0.141 0.187 0.252
O 0.871 0.155 0.423
Mg has 5 O at 1.93–2.25 Å; Sb has 6 O at 1.94–2.02 Å; P has 4 O at 1.48–1.61 Å.

The relaxation of S9 on the coarser k-mesh, printed by the script:
step   energy/eV  volume/Å³  force/(eV/Å)  pressure/GPa  cycles
   1  -346.20829    437.518        0.3852         1.989      10
   2  -346.18702      428.8        0.4185         3.043      10
   3  -346.27984    436.621        0.0949        -0.067      13
   4  -346.28137    436.214        0.0554        -0.031       9
   5  -346.28188    435.341        0.0273         0.109      10

VASP's OSZICAR for S9, on the final 4×4×3 k-mesh:
       N       E                     dE             d eps       ncg     rms          rms(c)
DAV:   1    -0.346380440355E+03   -0.34638E+03   -0.66376E+00 14392   0.169E+01    0.360E+00
DAV:   2    -0.346291979488E+03    0.88461E-01   -0.95372E-01 14664   0.713E+00    0.252E+00
DAV:   3    -0.346283923861E+03    0.80556E-02   -0.24190E-01 15248   0.319E+00    0.136E+00
DAV:   4    -0.346283380876E+03    0.54298E-03   -0.40490E-02 15000   0.165E+00    0.816E-01
DAV:   5    -0.346282813517E+03    0.56736E-03   -0.66974E-03 14848   0.732E-01    0.197E-01
DAV:   6    -0.346282704770E+03    0.10875E-03   -0.82599E-04 13488   0.222E-01    0.130E-01
DAV:   7    -0.346282720592E+03   -0.15821E-04   -0.27504E-04 14288   0.880E-02    0.682E-02
DAV:   8    -0.346282711643E+03    0.89484E-05   -0.89472E-06  7264   0.745E-02
   1 F= -.34628271E+03 E0= -.34628271E+03  d E =-.221587E-35

S8, as DFT relaxed it:
P21; a 8.339, b 5.068, c 11.557, α 90.0, β 93.0, γ 90.0
Mg 2a 0.423 0.111 0.397
Mg 2a 0.063 0.238 0.392
Sb 2a 0.747 0.937 0.995
P 2a 0.756 0.176 0.554
P 2a 0.900 0.451 0.137
P 2a 0.413 0.923 0.139
O 2a 0.524 0.914 0.037
O 2a 0.041 0.895 0.742
O 2a 0.604 0.278 0.486
O 2a 0.229 0.750 0.907
O 2a 0.716 0.926 0.623
O 2a 0.897 0.081 0.485
O 2a 0.816 0.726 0.132
O 2a 0.675 0.152 0.860
O 2a 0.804 0.417 0.629
O 2a 0.722 0.627 0.894
O 2a 0.030 0.459 0.047
O 2a 0.503 0.479 0.748
Mg has 5 O at 1.91–2.26 Å; Sb has 6 O at 1.95–1.97 Å; P has 4 O at 1.48–1.56 Å.

The relaxation of S8 on the coarser k-mesh, printed by the script:
step   energy/eV  volume/Å³  force/(eV/Å)  pressure/GPa  cycles
   1  -345.98031    487.675        0.3756         1.844      12
   2  -345.95547    477.969         0.385         2.768      13
   3  -346.04563    487.435        0.0524        -0.085      13
   4  -346.04538    487.729        0.0284        -0.048      12

VASP's OSZICAR for S8, on the final 5×3×2 k-mesh:
       N       E                     dE             d eps       ncg     rms          rms(c)
DAV:   1    -0.346189745460E+03   -0.34619E+03   -0.70466E+00  6960   0.178E+01    0.401E+00
DAV:   2    -0.346055040377E+03    0.13471E+00   -0.95066E-01  6816   0.759E+00    0.240E+00
DAV:   3    -0.346049418404E+03    0.56220E-02   -0.22211E-01  6984   0.316E+00    0.133E+00
DAV:   4    -0.346048759433E+03    0.65897E-03   -0.28249E-02  6880   0.137E+00    0.585E-01
DAV:   5    -0.346048439600E+03    0.31983E-03   -0.31025E-03  6976   0.528E-01    0.116E-01
DAV:   6    -0.346048203647E+03    0.23595E-03   -0.97867E-04  6632   0.241E-01    0.100E-01
DAV:   7    -0.346048095145E+03    0.10850E-03   -0.97330E-05  5400   0.125E-01    0.192E-02
DAV:   8    -0.346048027935E+03    0.67210E-04   -0.12439E-04  4576   0.130E-01    0.332E-02
DAV:   9    -0.346048020506E+03    0.74293E-05   -0.85852E-05  4856   0.694E-02
   1 F= -.34604802E+03 E0= -.34604802E+03  d E =-.333507E-29

S16, as DFT relaxed it:
P-1; a 4.767, b 8.146, c 12.471, α 93.9, β 91.4, γ 90.4
Mg 2i 0.165 0.551 0.386
Mg 2i 0.882 0.117 0.414
Sb 2i 0.251 0.249 0.007
P 2i 0.330 0.272 0.512
P 2i 0.747 0.394 0.865
P 2i 0.239 0.907 0.855
O 2i 0.209 0.100 0.529
O 2i 0.744 0.366 0.747
O 2i 0.931 0.238 0.103
O 2i 0.238 0.407 0.594
O 2i 0.580 0.257 0.916
O 2i 0.198 0.310 0.401
O 2i 0.612 0.561 0.902
O 2i 0.653 0.271 0.510
O 2i 0.949 0.606 0.087
O 2i 0.228 0.906 0.737
O 2i 0.112 0.066 0.909
O 2i 0.453 0.105 0.102
Mg has 4 or 5 O at 1.90–2.18 Å; Sb has 6 O at 1.96–1.97 Å; P has 4 O at 1.48–1.56 Å.

The relaxation of S16 on the coarser k-mesh, printed by the script:
step   energy/eV  volume/Å³  force/(eV/Å)  pressure/GPa  cycles
   1  -345.87767    483.117        0.3493         1.819      11
   2  -345.85026     473.51        0.3648          2.81      12
   3    -345.944    482.943        0.0606        -0.133      13
   4  -345.94366    482.921        0.0277        -0.025      11

VASP's OSZICAR for S16, on the final 5×3×2 k-mesh:
       N       E                     dE             d eps       ncg     rms          rms(c)
DAV:   1    -0.346123576211E+03   -0.34612E+03   -0.70509E+00  9296   0.183E+01    0.414E+00
DAV:   2    -0.345957374030E+03    0.16620E+00   -0.11835E+00  9024   0.877E+00    0.239E+00
DAV:   3    -0.345949004425E+03    0.83696E-02   -0.25113E-01  9416   0.336E+00    0.143E+00
DAV:   4    -0.345947999593E+03    0.10048E-02   -0.31267E-02  9176   0.147E+00    0.650E-01
DAV:   5    -0.345947305978E+03    0.69361E-03   -0.46656E-03  9248   0.639E-01    0.127E-01
DAV:   6    -0.345946948475E+03    0.35750E-03   -0.15379E-03  8632   0.311E-01    0.106E-01
DAV:   7    -0.345946734242E+03    0.21423E-03   -0.15813E-04  8208   0.149E-01    0.262E-02
DAV:   8    -0.345946584090E+03    0.15015E-03   -0.14735E-04  6424   0.196E-01    0.370E-02
DAV:   9    -0.345946569540E+03    0.14550E-04   -0.19892E-04  8176   0.817E-02    0.346E-02
DAV:  10    -0.345946574296E+03   -0.47563E-05   -0.40758E-05  6160   0.405E-02
   1 F= -.34594657E+03 E0= -.34594657E+03  d E =-.171662E-21

S21, as DFT relaxed it:
P-1; a 4.760, b 8.190, c 12.538, α 92.9, β 100.7, γ 90.3
Mg 2i 0.570 0.871 0.910
Mg 2i 0.269 0.443 0.901
Sb 1b 0.000 0.000 0.500
Sb 1h 0.500 0.500 0.500
P 2i 0.823 0.265 0.994
P 2i 0.431 0.154 0.358
P 2i 0.933 0.656 0.360
O 2i 0.092 0.816 0.408
O 2i 0.630 0.860 0.763
O 2i 0.329 0.899 0.040
O 2i 0.238 0.693 0.890
O 2i 0.625 0.013 0.404
O 2i 0.306 0.589 0.071
O 2i 0.849 0.854 0.596
O 2i 0.584 0.318 0.403
O 2i 0.125 0.349 0.759
O 2i 0.143 0.260 0.991
O 2i 0.123 0.513 0.406
O 2i 0.349 0.352 0.594
Mg has 4 or 5 O at 1.90–2.16 Å; Sb has 6 O at 1.95–1.97 Å; P has 4 O at 1.48–1.55 Å.

The relaxation of S21 on the coarser k-mesh, printed by the script:
step   energy/eV  volume/Å³  force/(eV/Å)  pressure/GPa  cycles
   1  -345.86311    480.182        0.3456         1.827      10
   2  -345.83016    470.632        0.3636         2.948      10
   3  -345.92977      480.5        0.0477         -0.12      12
   4  -345.92929    479.598        0.0355         0.054      12

VASP's OSZICAR for S21, on the final 5×3×2 k-mesh:
       N       E                     dE             d eps       ncg     rms          rms(c)
DAV:   1    -0.346104014160E+03   -0.34610E+03   -0.70487E+00  9232   0.181E+01    0.412E+00
DAV:   2    -0.345940870519E+03    0.16314E+00   -0.10681E+00  9096   0.847E+00    0.237E+00
DAV:   3    -0.345934569415E+03    0.63011E-02   -0.23930E-01  9384   0.332E+00    0.140E+00
DAV:   4    -0.345933748469E+03    0.82095E-03   -0.29618E-02  9208   0.144E+00    0.630E-01
DAV:   5    -0.345933328653E+03    0.41982E-03   -0.43037E-03  9152   0.626E-01    0.122E-01
DAV:   6    -0.345933026999E+03    0.30165E-03   -0.13300E-03  9080   0.298E-01    0.109E-01
DAV:   7    -0.345932898269E+03    0.12873E-03   -0.10247E-04  7232   0.110E-01    0.365E-02
DAV:   8    -0.345932780727E+03    0.11754E-03   -0.13352E-04  6240   0.176E-01    0.300E-02
DAV:   9    -0.345932768532E+03    0.12195E-04   -0.14087E-04  7760   0.717E-02    0.318E-02
DAV:  10    -0.345932766651E+03    0.18814E-05   -0.23890E-05  5256   0.480E-02
   1 F= -.34593277E+03 E0= -.34593277E+03  d E =-.338363E-28

S26, as DFT relaxed it:
P1; a 7.972, b 8.197, c 8.456, α 116.4, β 92.6, γ 111.3
Mg 0.591 0.129 0.600
Mg 0.976 0.256 0.648
Mg 0.401 0.553 0.726
Mg 0.529 0.314 0.066
Sb 0.996 0.005 0.001
Sb 0.008 0.671 0.336
P 0.221 0.122 0.386
P 0.792 0.227 0.289
P 0.205 0.445 0.040
P 0.786 0.548 0.932
P 0.294 0.903 0.745
P 0.713 0.788 0.598
O 0.215 0.114 0.197
O 0.151 0.985 0.826
O 0.167 0.630 0.166
O 0.473 0.096 0.803
O 0.599 0.528 0.863
O 0.841 0.691 0.500
O 0.817 0.367 0.807
O 0.781 0.229 0.467
O 0.207 0.434 0.856
O 0.183 0.297 0.518
O 0.027 0.255 0.003
O 0.401 0.131 0.454
O 0.519 0.630 0.542
O 0.955 0.740 0.970
O 0.048 0.932 0.360
O 0.784 0.548 0.122
O 0.231 0.805 0.534
O 0.969 0.420 0.330
O 0.312 0.764 0.804
O 0.377 0.454 0.128
O 0.622 0.211 0.191
O 0.745 0.971 0.576
O 0.838 0.045 0.172
O 0.775 0.865 0.806
Mg has 4 or 5 O at 1.89–2.17 Å; Sb has 6 O at 1.93–2.06 Å; P has 4 O at 1.48–1.61 Å.

The relaxation of S26 on the coarser k-mesh, printed by the script:
step   energy/eV  volume/Å³  force/(eV/Å)  pressure/GPa  cycles
   1  -346.03856    446.013        0.3947         1.961      10
   2  -346.00218    437.149        0.4052         3.084      10
   3  -346.10309    447.535        0.0839        -0.367      13
   4   -346.1042    446.812        0.0485         0.023      11
   5  -346.10665    446.842        0.0217         0.038      11

VASP's OSZICAR for S26, on the final 3×4×3 k-mesh:
       N       E                     dE             d eps       ncg     rms          rms(c)
DAV:   1    -0.346238987004E+03   -0.34624E+03   -0.68583E+00 10768   0.170E+01    0.390E+00
DAV:   2    -0.346110791840E+03    0.12820E+00   -0.85624E-01 10768   0.667E+00    0.244E+00
DAV:   3    -0.346107158967E+03    0.36329E-02   -0.20924E-01 11080   0.307E+00    0.136E+00
DAV:   4    -0.346107574824E+03   -0.41586E-03   -0.29917E-02 10896   0.134E+00    0.654E-01
DAV:   5    -0.346107372834E+03    0.20199E-03   -0.48157E-03 10992   0.733E-01    0.121E-01
DAV:   6    -0.346107269014E+03    0.10382E-03   -0.66660E-04 10968   0.190E-01    0.120E-01
DAV:   7    -0.346107273636E+03   -0.46215E-05   -0.10771E-04  8736   0.445E-02
   1 F= -.34610727E+03 E0= -.34610727E+03  d E =-.161717E-37

S27, as DFT relaxed it:
P1; a 8.103, b 8.134, c 8.683, α 116.7, β 95.4, γ 111.1
Mg 0.932 0.248 0.586
Mg 0.986 0.033 0.097
Mg 0.517 0.046 0.509
Mg 0.115 0.790 0.384
Sb 0.516 0.682 0.831
Sb 0.513 0.343 0.166
P 0.726 0.486 0.566
P 0.294 0.221 0.769
P 0.734 0.145 0.893
P 0.300 0.884 0.101
P 0.723 0.807 0.242
P 0.207 0.429 0.407
O 0.714 0.518 0.399
O 0.719 0.680 0.724
O 0.312 0.199 0.938
O 0.306 0.037 0.616
O 0.910 0.493 0.622
O 0.115 0.224 0.716
O 0.557 0.295 0.516
O 0.469 0.425 0.825
O 0.735 0.170 0.730
O 0.699 0.323 0.037
O 0.307 0.866 0.269
O 0.328 0.703 0.955
O 0.907 0.151 0.977
O 0.121 0.876 0.029
O 0.558 0.935 0.829
O 0.475 0.083 0.148
O 0.718 0.833 0.070
O 0.707 0.986 0.390
O 0.322 0.522 0.602
O 0.307 0.336 0.271
O 0.906 0.808 0.289
O 0.034 0.236 0.362
O 0.550 0.608 0.189
O 0.171 0.585 0.386
Mg has 4 or 5 O at 1.88–2.20 Å; Sb has 6 O at 1.93–2.03 Å; P has 4 O at 1.49–1.60 Å.

The relaxation of S27 on the coarser k-mesh, printed by the script:
step   energy/eV  volume/Å³  force/(eV/Å)  pressure/GPa  cycles
   1  -345.98273     454.52        0.3801         1.941      10
   2  -345.95733    445.942        0.4026         2.955      11
   3  -346.04837    454.649        0.1705        -0.144      13
   4  -346.04502    453.515        0.1247        -0.031      11
   5  -346.05262    454.078        0.0321        -0.035      13

VASP's OSZICAR for S27, on the final 4×3×3 k-mesh:
       N       E                     dE             d eps       ncg     rms          rms(c)
DAV:   1    -0.346189038579E+03   -0.34619E+03   -0.69863E+00 10880   0.174E+01    0.388E+00
DAV:   2    -0.346057270555E+03    0.13177E+00   -0.77578E-01 10768   0.659E+00    0.238E+00
DAV:   3    -0.346053290012E+03    0.39805E-02   -0.20433E-01 11008   0.302E+00    0.131E+00
DAV:   4    -0.346053307978E+03   -0.17966E-04   -0.29831E-02 10912   0.130E+00    0.610E-01
DAV:   5    -0.346053153986E+03    0.15399E-03   -0.40971E-03 10944   0.696E-01    0.100E-01
DAV:   6    -0.346053061136E+03    0.92850E-04   -0.63204E-04 10824   0.178E-01    0.109E-01
DAV:   7    -0.346053063818E+03   -0.26816E-05   -0.82567E-05  7912   0.451E-02
   1 F= -.34605306E+03 E0= -.34605306E+03  d E =-.409124E-12

S378, as DFT relaxed it:
P1; a 7.564, b 7.590, c 7.590, α 112.9, β 93.3, γ 104.2
Mg 0.639 0.366 0.976
Mg 0.357 0.619 0.026
Mg 0.022 0.973 0.704
Mg 0.685 0.314 0.356
Sb 0.309 0.703 0.655
Sb 0.971 0.031 0.316
P 0.631 0.725 0.405
P 0.706 0.937 0.923
P 0.309 0.054 0.077
P 0.371 0.278 0.595
P 0.964 0.388 0.736
P 0.032 0.597 0.261
O 0.658 0.088 0.867
O 0.805 0.457 0.810
O 0.343 0.899 0.137
O 0.192 0.535 0.183
O 0.467 0.242 0.138
O 0.586 0.643 0.186
O 0.521 0.751 0.856
O 0.408 0.364 0.815
O 0.317 0.426 0.518
O 0.469 0.805 0.499
O 0.020 0.249 0.807
O 0.864 0.864 0.850
O 0.143 0.579 0.798
O 0.257 0.960 0.841
O 0.185 0.092 0.520
O 0.086 0.701 0.496
O 0.989 0.758 0.198
O 0.134 0.118 0.154
O 0.675 0.591 0.488
O 0.520 0.204 0.500
O 0.808 0.919 0.476
O 0.925 0.293 0.499
O 0.853 0.429 0.202
O 0.748 0.020 0.157
Mg has 5 or 6 O at 1.93–2.25 Å; Sb has 6 O at 1.95–2.06 Å; P has 4 O at 1.48–1.63 Å.

The relaxation of S378 on the coarser k-mesh, printed by the script:
step   energy/eV  volume/Å³  force/(eV/Å)  pressure/GPa  cycles
   1  -345.47003    382.535        0.4281          2.22       9
   2  -345.53797    383.588        0.0513        -0.023       9
   3  -345.53855    383.389        0.0109         0.043      11

VASP's OSZICAR for S378, on the final 3×4×4 k-mesh:
       N       E                     dE             d eps       ncg     rms          rms(c)
DAV:   1    -0.345599664230E+03   -0.34560E+03   -0.60328E+00 13152   0.162E+01    0.324E+00
DAV:   2    -0.345560013032E+03    0.39651E-01   -0.12624E+00 14728   0.819E+00    0.260E+00
DAV:   3    -0.345543987559E+03    0.16025E-01   -0.27987E-01 15136   0.292E+00    0.136E+00
DAV:   4    -0.345543019850E+03    0.96771E-03   -0.59124E-02 14896   0.188E+00    0.996E-01
DAV:   5    -0.345541409239E+03    0.16106E-02   -0.97017E-03 14312   0.573E-01    0.223E-01
DAV:   6    -0.345541349495E+03    0.59744E-04   -0.14287E-03 15280   0.342E-01    0.129E-01
DAV:   7    -0.345541361546E+03   -0.12050E-04   -0.25524E-04 14456   0.924E-02    0.852E-02
DAV:   8    -0.345541353023E+03    0.85228E-05   -0.10004E-05  7184   0.692E-02
   1 F= -.34554135E+03 E0= -.34554135E+03  d E =-.883948E-14

Mg3P2O8, as DFT relaxed it:
P21/c; a 5.074, b 8.154, c 8.801, α 90.0, β 121.2, γ 90.0
Mg 4e 0.491 0.857 0.393
Mg 2b 0.500 0.500 0.500
P 4e 0.840 0.805 0.803
O 4e 0.694 0.575 0.146
O 4e 0.686 0.866 0.241
O 4e 0.188 0.699 0.379
O 4e 0.765 0.855 0.945
Mg has 5 or 6 O at 1.96–2.13 Å; P has 4 O at 1.53–1.55 Å.

The relaxation of Mg3P2O8 on the coarser k-mesh, printed by the script:
step   energy/eV  volume/Å³  force/(eV/Å)  pressure/GPa  cycles
   1  -227.18361    316.685        0.0689        -1.439       8
   2  -227.21016    311.361        0.0123         -0.01       9

VASP's OSZICAR for Mg3P2O8, on the final 5×3×3 k-mesh:
       N       E                     dE             d eps       ncg     rms          rms(c)
DAV:   1    -0.227215546879E+03   -0.22722E+03   -0.46253E+00  4256   0.179E+01    0.237E+00
DAV:   2    -0.227213653157E+03    0.18937E-02   -0.13461E-01  4736   0.188E+00    0.171E+00
DAV:   3    -0.227211780672E+03    0.18725E-02   -0.34652E-02  4120   0.806E-01    0.413E-01
DAV:   4    -0.227211171448E+03    0.60922E-03   -0.22904E-03  4864   0.405E-01    0.126E-01
DAV:   5    -0.227211089514E+03    0.81934E-04   -0.10706E-03  4840   0.159E-01    0.720E-02
DAV:   6    -0.227211063382E+03    0.26132E-04   -0.16211E-04  4752   0.943E-02    0.899E-03
DAV:   7    -0.227211066556E+03   -0.31737E-05   -0.53351E-06  2400   0.202E-02
   1 F= -.22721107E+03 E0= -.22721107E+03  d E =-.276037E-19

Sb2P4O13, as DFT relaxed it:
C2/c; a 11.933, b 6.713, c 13.452, α 90.0, β 107.5, γ 90.0
Sb 8f 0.701 0.010 0.573
P 8f 0.513 0.375 0.862
P 8f 0.773 0.009 0.839
O 4e 0.500 0.280 0.750
O 8f 0.496 0.216 0.566
O 8f 0.382 0.516 0.611
O 8f 0.907 0.028 0.839
O 8f 0.300 0.997 0.276
O 8f 0.255 0.676 0.397
O 8f 0.248 0.310 0.394
Sb has 4 O at 2.04–2.24 Å; P has 4 O at 1.47–1.60 Å.

The relaxation of Sb2P4O13 on the coarser k-mesh, printed by the script:
step   energy/eV  volume/Å³  force/(eV/Å)  pressure/GPa  cycles
   1  -402.67145    533.948        0.1302        -1.149      10
   2  -402.73943    523.336        0.1286        -0.381      11
   3  -402.79298    514.262        0.0622        -0.063      12
   4  -402.79787    513.849        0.0242        -0.009      12

VASP's OSZICAR for Sb2P4O13, on the final 4×4×2 k-mesh:
       N       E                     dE             d eps       ncg     rms          rms(c)
DAV:   1    -0.402924944732E+03   -0.40292E+03   -0.85142E+00  9152   0.191E+01    0.326E+00
DAV:   2    -0.402837229661E+03    0.87715E-01   -0.90267E-01  9504   0.856E+00    0.230E+00
DAV:   3    -0.402837584395E+03   -0.35473E-03   -0.30427E-01  9632   0.320E+00    0.133E+00
DAV:   4    -0.402839360745E+03   -0.17764E-02   -0.80854E-02  9368   0.233E+00    0.809E-01
DAV:   5    -0.402834399904E+03    0.49608E-02   -0.16461E-02  9600   0.109E+00    0.252E-01
DAV:   6    -0.402834593700E+03   -0.19380E-03   -0.52359E-03  9560   0.470E-01    0.185E-01
DAV:   7    -0.402834608436E+03   -0.14736E-04   -0.50439E-04  8712   0.119E-01    0.127E-01
DAV:   8    -0.402834560274E+03    0.48162E-04   -0.30968E-05  4936   0.109E-01    0.973E-02
DAV:   9    -0.402834526478E+03    0.33796E-04   -0.16622E-04  7384   0.905E-02    0.191E-02
DAV:  10    -0.402834519390E+03    0.70880E-05   -0.10105E-05  4272   0.652E-02
   1 F= -.40283452E+03 E0= -.40283452E+03  d E =-.191756E-23

MgSb2O6, as DFT relaxed it:
P42/mnm; a 4.655, b 4.655, c 9.259, α 90.0, β 90.0, γ 90.0
Mg 2a 0.000 0.000 0.000
Sb 4e 0.500 0.500 0.832
O 8j 0.698 0.698 0.671
O 4f 0.309 0.309 0.000
Mg has 6 O at 2.04–2.05 Å; Sb has 6 O at 1.98–2.00 Å.

The relaxation of MgSb2O6 on the coarser k-mesh, printed by the script:
step   energy/eV  volume/Å³  force/(eV/Å)  pressure/GPa  cycles
   1  -214.80223    202.717        0.0452        -1.585      13
   2  -214.81388    200.881        0.0165        -0.179      11
   3  -214.81397    200.668        0.0006         0.057      13

VASP's OSZICAR for MgSb2O6, on the final 5×5×3 k-mesh:
       N       E                     dE             d eps       ncg     rms          rms(c)
DAV:   1    -0.215655464833E+03   -0.21566E+03   -0.75214E+00  4392   0.563E+01    0.623E+00
DAV:   2    -0.214807141090E+03    0.84832E+00   -0.22042E+00  4192   0.463E+01    0.142E+00
DAV:   3    -0.214813802453E+03   -0.66614E-02   -0.50382E-01  4360   0.805E+00    0.109E+00
DAV:   4    -0.214814789330E+03   -0.98688E-03   -0.26815E-02  4368   0.241E+00    0.116E+00
DAV:   5    -0.214817156205E+03   -0.23669E-02   -0.60475E-03  4392   0.204E+00    0.306E-01
DAV:   6    -0.214815244942E+03    0.19113E-02   -0.54057E-03  4136   0.222E+00    0.527E-02
DAV:   7    -0.214815322641E+03   -0.77699E-04   -0.62293E-04  4336   0.299E-01    0.463E-02
DAV:   8    -0.214815326257E+03   -0.36161E-05   -0.16215E-05  2424   0.784E-02
   1 F= -.21481533E+03 E0= -.21481533E+03  d E =-.107535E-23

SbO2, as DFT relaxed it:
C2/c; a 12.095, b 4.851, c 5.379, α 90.0, β 104.8, γ 90.0
Sb 4e 0.000 0.717 0.750
Sb 4c 0.250 0.250 0.000
O 8f 0.406 0.088 0.034
O 8f 0.308 0.558 0.830
Sb has 4 or 6 O at 1.97–2.21 Å.

The relaxation of SbO2 on the coarser k-mesh, printed by the script:
step   energy/eV  volume/Å³  force/(eV/Å)  pressure/GPa  cycles
   1  -166.11003    154.881        0.0505        -1.484      11
   2  -166.11717    151.796        0.0682         0.119      10
   3  -166.12033    152.026          0.04         0.543      13
   4  -166.12314    152.567        0.0101        -0.001      11

VASP's OSZICAR for SbO2, on the final 5×5×4 k-mesh:
       N       E                     dE             d eps       ncg     rms          rms(c)
DAV:   1    -0.166804006358E+03   -0.16680E+03   -0.56944E+00 14348   0.515E+01    0.560E+00
DAV:   2    -0.166108070274E+03    0.69594E+00   -0.16356E+00 13724   0.404E+01    0.107E+00
DAV:   3    -0.166123702840E+03   -0.15633E-01   -0.40619E-01 14476   0.654E+00    0.105E+00
DAV:   4    -0.166123370628E+03    0.33221E-03   -0.20110E-02 14380   0.236E+00    0.102E+00
DAV:   5    -0.166124494367E+03   -0.11237E-02   -0.36605E-03 14476   0.108E+00    0.235E-01
DAV:   6    -0.166123673971E+03    0.82040E-03   -0.30083E-03 13660   0.162E+00    0.106E-01
DAV:   7    -0.166123697169E+03   -0.23198E-04   -0.43588E-04 14060   0.239E-01    0.771E-02
DAV:   8    -0.166123703123E+03   -0.59543E-05   -0.13915E-05  7780   0.940E-02    0.534E-02
DAV:   9    -0.166123686755E+03    0.16368E-04   -0.22635E-05  8204   0.120E-01    0.260E-02
DAV:  10    -0.166123687965E+03   -0.12101E-05   -0.39468E-06  6156   0.571E-02
   1 F= -.16612369E+03 E0= -.16612369E+03  d E =-.900389E-34

MgP4O11, as DFT relaxed it:
P21/c; a 5.285, b 22.133, c 7.399, α 90.0, β 110.5, γ 90.0
Mg 4e 0.999 0.613 0.369
P 4e 0.702 0.071 0.692
P 4e 0.398 0.195 0.967
P 4e 0.394 0.966 0.705
P 4e 0.331 0.322 0.052
O 4e 0.650 0.340 0.520
O 4e 0.206 0.544 0.309
O 4e 0.653 0.566 0.249
O 4e 0.185 0.317 0.548
O 4e 0.257 0.306 0.233
O 4e 0.221 0.957 0.476
O 4e 0.446 0.462 0.204
O 4e 0.474 0.266 0.000
O 4e 0.938 0.425 0.368
O 4e 0.587 0.364 0.118
O 4e 0.094 0.345 0.899
Mg has 6 O at 2.02–2.08 Å; P has 4 O at 1.46–1.63 Å.

The relaxation of MgP4O11 on the coarser k-mesh, printed by the script:
step   energy/eV  volume/Å³  force/(eV/Å)  pressure/GPa  cycles
   1  -567.40627    828.971        0.1374        -1.325       9
   2  -567.44318    817.761        0.1533        -0.834      10
   3  -567.39814    802.552        0.2019         0.505      13
   4  -567.47045    810.919        0.0399         0.148      12
   5  -567.47255    810.447        0.0225        -0.038      10

VASP's OSZICAR for MgP4O11, on the final 5×4×1 k-mesh:
       N       E                     dE             d eps       ncg     rms          rms(c)
DAV:   1    -0.567691255838E+03   -0.56769E+03   -0.11677E+01  7530   0.159E+01    0.486E+00
DAV:   2    -0.567475611126E+03    0.21564E+00   -0.87142E-01  8790   0.361E+00    0.329E+00
DAV:   3    -0.567477681060E+03   -0.20699E-02   -0.30424E-01  9255   0.156E+00    0.146E+00
DAV:   4    -0.567477090021E+03    0.59104E-03   -0.77720E-02  8730   0.136E+00    0.435E-01
DAV:   5    -0.567473608251E+03    0.34818E-02   -0.10419E-02  8745   0.536E-01    0.131E-01
DAV:   6    -0.567473719461E+03   -0.11121E-03   -0.29955E-03  9075   0.200E-01    0.120E-01
DAV:   7    -0.567473673367E+03    0.46094E-04   -0.96334E-05  7365   0.513E-02    0.825E-02
DAV:   8    -0.567473625529E+03    0.47837E-04   -0.14768E-04  8145   0.596E-02    0.206E-02
DAV:   9    -0.567473622681E+03    0.28480E-05   -0.25182E-05  4350   0.232E-02
   1 F= -.56747362E+03 E0= -.56747362E+03  d E =-.110234E-24

SbP3O9, as DFT relaxed it:
Cc; a 14.014, b 6.276, c 10.281, α 90.0, β 125.4, γ 90.0
Sb 4a 0.249 0.725 0.993
P 4a 0.097 0.047 0.669
P 4a 0.414 0.614 0.861
P 4a 0.980 0.417 0.703
O 4a 0.799 0.861 0.341
O 4a 0.095 0.520 0.811
O 4a 0.929 0.925 0.788
O 4a 0.881 0.462 0.064
O 4a 0.148 0.035 0.336
O 4a 0.179 0.137 0.639
O 4a 0.933 0.667 0.301
O 4a 0.995 0.210 0.626
O 4a 0.019 0.137 0.048
Sb has 5 O at 2.06–2.38 Å; P has 4 O at 1.47–1.61 Å.

The relaxation of SbP3O9 on the coarser k-mesh, printed by the script:
step   energy/eV  volume/Å³  force/(eV/Å)  pressure/GPa  cycles
   1  -262.48599    381.524        0.1662        -1.127      10
   2  -262.51219    373.943        0.1827        -0.598      10
   3  -262.56936    372.889        0.0955        -0.424      12
   4  -262.61362     372.48        0.1643        -0.494      11
   5  -262.64273    370.536        0.1821        -0.289      12
   6  -262.65113    366.945        0.0454         0.008      11
   7  -262.65185    367.731        0.2062        -0.081      11
   8  -262.65381    368.161        0.0974         0.002      11
   9  -262.65358    368.805        0.0891        -0.208      12
  10  -262.65595    369.193        0.0444        -0.192      10
  11   -262.6564    368.663        0.0279         0.097      11

VASP's OSZICAR for SbP3O9, on the final 4×4×3 k-mesh:
       N       E                     dE             d eps       ncg     rms          rms(c)
DAV:   1    -0.262678089330E+03   -0.26268E+03   -0.56171E+00 11664   0.222E+01    0.294E+00
DAV:   2    -0.262660750311E+03    0.17339E-01   -0.35480E-01 11392   0.432E+00    0.214E+00
DAV:   3    -0.262662138705E+03   -0.13884E-02   -0.13549E-01 11952   0.337E+00    0.652E-01
DAV:   4    -0.262658414231E+03    0.37245E-02   -0.22211E-02 11568   0.138E+00    0.375E-01
DAV:   5    -0.262658448170E+03   -0.33940E-04   -0.20852E-03 11920   0.346E-01    0.853E-02
DAV:   6    -0.262658453359E+03   -0.51884E-05   -0.24768E-04 11296   0.150E-01    0.675E-02
DAV:   7    -0.262658443664E+03    0.96950E-05   -0.62227E-05  9352   0.603E-02    0.162E-02
DAV:   8    -0.262658450182E+03   -0.65179E-05   -0.80422E-06  5384   0.573E-02
   1 F= -.26265845E+03 E0= -.26265845E+03  d E =-.350112E-18

Sb5P6O24, as DFT relaxed it:
P1; a 8.436, b 8.624, c 8.727, α 103.0, β 112.8, γ 109.9
Sb 0.070 0.568 0.737
Sb 0.659 0.946 0.472
Sb 0.979 0.530 0.159
Sb 0.299 0.307 0.313
Sb 0.457 0.129 0.916
P 0.359 0.786 0.612
P 0.636 0.322 0.687
P 0.241 0.886 0.156
P 0.910 0.201 0.339
P 0.751 0.591 0.379
P 0.101 0.214 0.850
O 0.733 0.032 0.307
O 0.602 0.406 0.336
O 0.331 0.957 0.652
O 0.362 0.713 0.756
O 0.389 0.826 0.265
O 0.058 0.143 0.326
O 0.001 0.344 0.531
O 0.796 0.584 0.223
O 0.287 0.242 0.836
O 0.653 0.169 0.578
O 0.057 0.791 0.162
O 0.942 0.673 0.563
O 0.338 0.091 0.250
O 0.192 0.639 0.425
O 0.203 0.832 0.960
O 0.834 0.269 0.194
O 0.450 0.327 0.580
O 0.644 0.300 0.863
O 0.105 0.161 0.004
O 0.818 0.502 0.758
O 0.658 0.718 0.378
O 0.930 0.053 0.666
O 0.559 0.844 0.620
O 0.093 0.393 0.880
Sb has 3 to 6 O at 1.94–2.32 Å; P has 4 O at 1.51–1.57 Å.

The relaxation of Sb5P6O24 on the coarser k-mesh, printed by the script:
step   energy/eV  volume/Å³  force/(eV/Å)  pressure/GPa  cycles
   1  -386.62718    517.636           1.1        -2.025      31
   2  -386.71816    507.348        1.1784        -1.345      17
   3  -386.99777    500.645        1.1884        -1.018      13
   4  -387.09616    493.733        0.7012        -0.883      15
   5  -387.18912    491.977         0.497         0.269      15
   6   -387.1896    495.593        0.6101         0.344      14
   7  -387.22251    495.432        0.5773        -0.646      15
   8   -387.1734    494.377        0.8352        -0.664      15
   9  -387.19998    492.225        0.5489          1.08      16
  10  -387.24369    492.122        0.7542         0.218      17
  11  -387.27454    493.809        0.7789         0.089      16
  12  -387.26329    494.083        0.5556         0.397      15
  13  -387.30835    493.444        0.7258        -0.084      13
  14   -387.2555    492.551        0.7745         0.068      15
  15  -387.32775    494.475        0.6361        -0.222      17
  16  -387.32742    494.475        0.6419        -0.261      27
  17  -387.30894    484.649        0.6759          0.63      14
  18  -387.37701    493.127        0.5174        -0.393      17
  19  -387.39481    491.879         0.328         0.048      12
  20  -387.40448    491.503        0.3518         0.366      13
  21   -387.4016    491.888        0.8101        -0.133      15
  22  -387.40465     493.52        0.3957        -0.275      15
  23  -387.43023    493.012        0.4005        -0.184      13
  24  -387.42617     493.45        0.2851        -0.053      15
  25  -387.43673    493.459        0.1489        -0.078      12
  26  -387.44019    493.558        0.1703        -0.018      14
  27  -387.44509    493.622         0.162        -0.098      11
  28  -387.44746    493.706        0.2288        -0.089      11
  29  -387.45144    494.106        0.0397         -0.07      13
  30  -387.45131    494.942        0.3012        -0.213      15
  31   -387.4545    494.182         0.187         0.152      12
  32  -387.45615    494.706        0.0986        -0.134      12
  33  -387.45837    494.814        0.0416        -0.093      12
  34  -387.45942    494.402        0.0313        -0.082      11
  35  -387.45442    492.445        0.2663           0.1      12
  36  -387.46226    494.035        0.0848         0.063      13
  37  -387.46407     494.58        0.3009        -0.286      13
  38   -387.4676    494.239        0.1379        -0.033      12
  39  -387.47097     494.51        0.4478        -0.381      13
  40  -387.47552     494.63        0.1447        -0.137      12
  41  -387.47835    495.136        0.5233        -0.534      15
  42  -387.48541    494.997        0.2442        -0.233      12
  43  -387.48143     495.89        0.7497        -0.697      14
  44  -387.49493     495.67        0.2979        -0.271      12
  45  -387.49881    497.329        0.7007        -0.559      13
  46  -387.50904    497.149        0.2758        -0.332      11
  47   -387.5134    498.892        0.6654        -0.471      14
  48  -387.52171    499.044        0.5028        -0.301      12
  49  -387.51641    501.109        0.5978        -0.488      14
  50  -387.53204    499.387        0.2205         0.047      12
  51  -387.53581    501.362        0.3363        -0.307      14
  52  -387.54318    500.682        0.1262        -0.015      13
  53  -387.54552    500.465        0.1686        -0.025      11
  54  -387.54909    500.333        0.1794         0.055      12
  55  -387.55061    500.604        0.2557         0.055      12
  56  -387.55324    500.695          0.18         0.011      12
  57  -387.55397    500.695        0.1806        -0.016      30
  58  -387.52383    490.745        0.2234         0.851      13
  59  -387.55583    500.378        0.0717         0.023      16
  60  -387.55757    501.175        0.0439        -0.012      13
  61  -387.55738    501.264        0.0367        -0.052      13

VASP's OSZICAR for Sb5P6O24, on the final 4×3×3 k-mesh:
       N       E                     dE             d eps       ncg     rms          rms(c)
DAV:   1     0.555773596387E+04    0.55577E+04   -0.78710E+04 22422   0.134E+04
DAV:   2     0.204105398994E+04   -0.35167E+04   -0.30495E+04 22287   0.307E+03
DAV:   3     0.208153953026E+03   -0.18329E+04   -0.16951E+04 23040   0.798E+02
DAV:   4    -0.340184278784E+03   -0.54834E+03   -0.52257E+03 23820   0.464E+02
DAV:   5    -0.465162702390E+03   -0.12498E+03   -0.12212E+03 24918   0.351E+02
DAV:   6    -0.489176145659E+03   -0.24013E+02   -0.23668E+02 24762   0.170E+02    0.447E+01
DAV:   7    -0.395986355618E+03    0.93190E+02   -0.34087E+01 24792   0.123E+02    0.317E+01
DAV:   8    -0.388908093165E+03    0.70783E+01   -0.11736E+02 25026   0.141E+02    0.184E+01
DAV:   9    -0.390932939946E+03   -0.20248E+01   -0.11933E+01 24486   0.179E+01    0.238E+01
DAV:  10    -0.388043282135E+03    0.28897E+01   -0.36432E+00 24711   0.267E+01    0.239E+01
DAV:  11    -0.387562257043E+03    0.48103E+00   -0.65349E+00 24396   0.239E+01    0.202E+01
DAV:  12    -0.387559356624E+03    0.29004E-02   -0.73130E-01 24666   0.932E+00    0.179E+01
DAV:  13    -0.387597285287E+03   -0.37929E-01   -0.13715E-01 24981   0.236E+00    0.169E+01
DAV:  14    -0.387570653737E+03    0.26632E-01   -0.23305E-02 24405   0.188E+00    0.159E+01
DAV:  15    -0.387587527160E+03   -0.16873E-01   -0.70739E-03 24414   0.752E-01    0.139E+01
DAV:  16    -0.387562896176E+03    0.24631E-01   -0.18480E-02 23991   0.204E+00    0.119E+01
DAV:  17    -0.387558684091E+03    0.42121E-02   -0.49868E-03 24972   0.429E-01    0.112E+01
DAV:  18    -0.387558710203E+03   -0.26113E-04   -0.64760E-04 22884   0.169E-01    0.108E+01
DAV:  19    -0.387557438689E+03    0.12715E-02   -0.84907E-03 24054   0.884E-01    0.854E+00
DAV:  20    -0.387557173509E+03    0.26518E-03   -0.89933E-03 24486   0.857E-01    0.653E+00
DAV:  21    -0.387558029276E+03   -0.85577E-03   -0.37101E-03 24720   0.575E-01    0.501E+00
DAV:  22    -0.387557569763E+03    0.45951E-03   -0.95501E-03 23883   0.109E+00    0.247E+00
DAV:  23    -0.387557269072E+03    0.30069E-03   -0.48268E-03 24828   0.543E-01    0.146E+00
DAV:  24    -0.387557339205E+03   -0.70133E-04   -0.89135E-04 24207   0.311E-01    0.616E-01
DAV:  25    -0.387557345065E+03   -0.58597E-05   -0.36070E-04 21894   0.123E-01    0.423E-01
DAV:  26    -0.387557352955E+03   -0.78901E-05   -0.97456E-05 15558   0.115E-01
   1 F= -.38755735E+03 E0= -.38755735E+03  d E =-.837094E-12  mag=     1.0000

MgP2O6, as DFT relaxed it:
C2/c; a 9.620, b 8.761, c 4.972, α 90.0, β 108.0, γ 90.0
Mg 4e 0.000 0.109 0.750
P 8f 0.788 0.409 0.762
O 8f 0.852 0.254 0.805
O 8f 0.625 0.428 0.660
O 8f 0.145 0.503 0.453
Mg has 6 O at 1.99–2.12 Å; P has 4 O at 1.48–1.60 Å.

The relaxation of MgP2O6 on the coarser k-mesh, printed by the script:
step   energy/eV  volume/Å³  force/(eV/Å)  pressure/GPa  cycles
   1  -160.20465    203.274        0.0441        -1.642      10
   2  -160.21955    199.098        0.1267        -0.442      11
   3   -160.2231    197.674        0.0971         1.008      10
   4  -160.23067     199.54        0.0243        -0.029       9
   5  -160.23112    199.233        0.0028          0.01      10

VASP's OSZICAR for MgP2O6, on the final 5×4×4 k-mesh:
       N       E                     dE             d eps       ncg     rms          rms(c)
DAV:   1    -0.160286383834E+03   -0.16029E+03   -0.38495E+00  5896   0.214E+01    0.282E+00
DAV:   2    -0.160233522465E+03    0.52861E-01   -0.29288E-01  5712   0.854E+00    0.165E+00
DAV:   3    -0.160232770902E+03    0.75156E-03   -0.80491E-02  6216   0.225E+00    0.902E-01
DAV:   4    -0.160232315165E+03    0.45574E-03   -0.15689E-02  6408   0.192E+00    0.321E-01
DAV:   5    -0.160231110076E+03    0.12051E-02   -0.30119E-03  6352   0.963E-01    0.459E-02
DAV:   6    -0.160231222544E+03   -0.11247E-03   -0.10005E-03  5920   0.190E-01    0.625E-02
DAV:   7    -0.160231219036E+03    0.35070E-05   -0.32860E-05  4728   0.485E-02
   1 F= -.16023122E+03 E0= -.16023122E+03  d E =-.788101E-11
